# The study of a defect in HSE06 for F1-1: MgHg2B12O21

Its self-consistent runs, the preliminary ones and those for corrections included. Energies and band edges depend on the cutoff and k-points, and different programs and functionals share no zero. A gap that is reported also takes in k-points off these meshes
| Program | Functional | Cutoff (eV) | Cell | Å³/atom | k-points | Energy (eV) | Band edges on its mesh (eV) | Pressure (GPa) | Largest force (eV/Å) |
| --- | --- | --- | --- | --- | --- | --- | --- | --- | --- |
| Our DFT code | r2scan+rvv10 | 500 | Mg1Hg2B12O21 | 10.569 | 19 | −43415.84997 | 4.0989 6.8526 | 0.227 | 0.0882 |
| Our DFT code | r2scan+rvv10 | 500 | Mg1Hg2B12O21 | 10.572 | 19 | −43415.85141 | 4.0962 6.8388 | −0.004 | 0.0048 |
| Our DFT code | r2scan+rvv10 | 500 | Mg1Hg2B12O21 | 10.572 | 58 | −43415.85138 | 4.0962 6.8389 | −0.003 | 0.0045 |
| Our DFT code | r2scan (the frozen core as stored) | 500 | Mg1Hg2B12O21 | 10.572 | 19 | −43430.28959 | 4.1043 6.8756 | 0.762 | 0.0757 |
| Our DFT code | r2scan (the frozen core as stored) | 500 | Mg1Hg2B12O21 | 10.572 | 58 | −43430.28957 | 4.1043 6.8756 | 0.762 | 0.0757 |
| Our DFT code | r2scan (the frozen core as stored) | 500 | Mg1Hg2B12O21 | 10.572 | 58 | −43430.28957 | 4.1043 6.8756 |  |  |
| Our DFT code | hse06 (the frozen core as stored) | 500 | Mg1Hg2B12O21 | 10.572 | 14 | −43369.51358 | 3.3471 7.3102 |  |  |
| Our DFT code | r2scan (the frozen core as stored) | 500 | Mg1Hg2B12O21 | 10.572 | 26 | −43430.28959 | 4.1043 6.8756 | 0.762 | 0.0758 |
| VASP | r2scan | 420 | Mg1Hg2B12O21 | 10.572 | 26 | −400.66178 |  | −1.124 | 0.1264 |
| VASP | r2scan+rvv10 | 420 | Mg1Hg2B12O21 | 10.572 | 26 | −395.34163 |  | −1.949 | 0.1361 |
| Our DFT code | r2scan | 500 | Mg1Hg2B12O21 | 10.572 | 19 | −43430.24607 | 4.1072 6.8795 | 0.865 | 0.0595 |
| Our DFT code | r2scan | 500 | Mg1Hg2B12O21 | 10.572 | 58 | −43430.24604 | 4.1072 6.8795 | 0.865 | 0.0595 |
| Our DFT code | r2scan | 500 | Mg1Hg2B12O21 | 10.572 | 19 | −43430.24607 | 4.1072 6.8795 |  |  |
| Our DFT code | r2scan | 500 | Mg1Hg2B12O21 | 10.572 | 23 | −43430.24599 | 4.1072 6.8795 |  |  |

Its other runs
| Program | Run | Functional | Cutoff or basis | Atoms | k-mesh | Charge | Energy (eV) | Levels round the gap (eV) |
| --- | --- | --- | --- | --- | --- | --- | --- | --- |
| VASP | supercell | pbesol | 420 eV | 108 | one point |  | −829.11623 | 0.592 0.674 3.205 3.560 |
| VASP | supercell | pbesol | 420 eV | 108 | one point | +1 | −838.56988 | 0.624 0.742 3.231 3.589 |
| VASP | supercell | pbesol | 420 eV | 108 | one point | -1 | −832.35363 | 0.847 2.989 3.214 3.432 |
| VASP | supercell | pbesol | 420 eV | 108 | one point | -1 | −832.35360 | 0.850 2.988 3.211 3.439 |
| VASP | supercell | pbesol | 420 eV | 108 | one point | -1 | −832.35317 | 0.829 3.009 3.251 3.407 |
| VASP | supercell | pbesol | 420 eV | 108 | one point | -1 | −832.35093 | 0.850 2.983 3.203 3.432 |
| VASP | supercell | pbesol | 420 eV | 108 | one point | -1 | −832.35624 | 0.832 2.996 3.229 3.421 |
| VASP | supercell | pbesol | 420 eV | 108 | one point |  | −835.47284 | 0.728 2.904 3.364 3.597; 0.667 0.768 3.174 3.464 |
| VASP | supercell | pbesol | 420 eV | 108 | one point |  | −835.47198 | 0.726 2.924 3.367 3.596; 0.665 0.766 3.180 3.474 |
| VASP | supercell | r2scan+rvv10 | 420 eV | 108 | one point |  | −1186.09239 | 0.313 0.403 3.307 3.673 |
| VASP | supercell | r2scan+rvv10 | 420 eV | 108 | one point | +1 | −1197.76949 | 0.342 0.478 3.323 3.694 |
| VASP | supercell | r2scan+rvv10 | 420 eV | 108 | one point |  | −1194.69343 | 0.456 2.752 3.444 3.712; 0.386 0.544 3.317 3.619 |
| VASP | supercell distorted for a carrier | pbesol | 420 eV | 108 | one point | +1 | −837.84775 | 0.602 0.836 1.885 3.484 |
| VASP | supercell distorted for a carrier | pbesol | 420 eV | 108 | one point | +1 | −837.95738 | 0.646 0.783 2.452 3.499 |
| VASP | supercell distorted for a carrier | pbesol | 420 eV | 108 | one point | +1 | −837.91013 | 0.530 0.802 2.397 3.521 |
| VASP | supercell distorted for a carrier | pbesol | 420 eV | 108 | one point | +1 | −837.82629 | 0.631 0.779 1.940 3.397 |
| VASP | supercell distorted for a carrier | r2scan+rvv10 | 420 eV | 108 | one point | +1 | −1196.99825 | 0.324 0.577 1.873 3.606 |
| VASP | supercell distorted for a carrier | r2scan+rvv10 | 420 eV | 108 | one point | +1 | −1196.98269 | 0.367 0.525 1.923 3.514 |
| VASP | supercell | pbesol | 420 eV | 108 | one point | +1 | −838.56590 | 0.612 0.758 3.221 3.587 |
| VASP | supercell | pbesol | 420 eV | 108 | one point | +1 | −838.56791 | 0.621 0.743 3.228 3.583 |
| VASP | supercell | pbesol | 420 eV | 108 | one point |  | −829.11021 | 0.594 0.677 3.205 3.557 |
| VASP | supercell | hse06 | 420 eV | 108 | one point | +1 | −972.54121 | −0.435 −0.293 3.796 4.183 |
| VASP | supercell | hse06 | 420 eV | 108 | one point |  | −961.84323 | −0.468 −0.367 3.775 4.154 |
| VASP | supercell | hse06 | 420 eV | 108 | one point |  | −969.37628 | −0.314 2.510 3.904 4.200; −0.394 −0.188 3.808 4.133 |
